# The study of a defect in HSE06 for F1-1: Ba12Mg7Be2As6Cl24

Its self-consistent runs, the preliminary ones and those for corrections included. Energies and band edges depend on the cutoff and k-points, and different programs and functionals share no zero. A gap that is reported also takes in k-points off these meshes
| Program | Functional | Cutoff (eV) | Cell | Å³/atom | k-points | Energy (eV) | Band edges on its mesh (eV) | Pressure (GPa) | Largest force (eV/Å) |
| --- | --- | --- | --- | --- | --- | --- | --- | --- | --- |
| Our DFT code | r2scan+rvv10 | 500 | Ba12Mg7Be2As6Cl24 | 28.406 | 6 | −140497.12375 | 5.6374 7.7148 | 0.040 | 0.0304 |
| Our DFT code | r2scan+rvv10 | 500 | Ba12Mg7Be2As6Cl24 | 28.422 | 6 | −140497.12495 | 5.6303 7.7082 | 0.000 | 0.0018 |
| Our DFT code | r2scan+rvv10 | 500 | Ba12Mg7Be2As6Cl24 | 28.422 | 18 | −140497.12853 | 5.6301 7.7079 | 0.001 | 0.0043 |
| Our DFT code | r2scan (the frozen core as stored) | 500 | Ba12Mg7Be2As6Cl24 | 28.422 | 6 | −140549.49560 | 5.6553 7.7602 | 0.677 | 0.0513 |
| Our DFT code | r2scan (the frozen core as stored) | 500 | Ba12Mg7Be2As6Cl24 | 28.422 | 18 | −140549.49907 | 5.6551 7.7599 | 0.677 | 0.0514 |
| Our DFT code | r2scan (the frozen core as stored) | 500 | Ba12Mg7Be2As6Cl24 | 28.422 | 18 | −140549.49907 | 5.6551 7.7599 |  |  |
| Our DFT code | hse06 (the frozen core as stored) | 500 | Ba12Mg7Be2As6Cl24 | 28.422 | 3 | −140276.94843 | 5.3815 7.8144 |  |  |
| Our DFT code | r2scan (the frozen core as stored) | 500 | Ba12Mg7Be2As6Cl24 | 28.422 | 10 | −140549.49892 | 5.6551 7.7601 | 0.677 | 0.0515 |
| VASP | r2scan | 330 | Ba12Mg7Be2As6Cl24 | 28.422 | 10 | −699.06289 |  | 1.004 | 0.0722 |
| VASP | r2scan+rvv10 | 330 | Ba12Mg7Be2As6Cl24 | 28.422 | 10 | −689.76642 |  | 0.405 | 0.0583 |
| Our DFT code | r2scan | 500 | Ba12Mg7Be2As6Cl24 | 28.422 | 6 | −140549.51369 | 5.6576 7.7629 | 0.688 | 0.0474 |
| Our DFT code | r2scan | 500 | Ba12Mg7Be2As6Cl24 | 28.422 | 18 | −140549.51715 | 5.6574 7.7627 | 0.688 | 0.0476 |
| Our DFT code | r2scan | 500 | Ba12Mg7Be2As6Cl24 | 28.422 | 6 | −140549.51369 | 5.6576 7.7629 |  |  |
| Our DFT code | r2scan | 500 | Ba12Mg7Be2As6Cl24 | 28.422 | 7 | −140549.51706 | 5.6574 7.8111 |  |  |

Its other runs
| Program | Run | Functional | Cutoff or basis | Atoms | k-mesh | Charge | Energy (eV) | Levels round the gap (eV) |
| --- | --- | --- | --- | --- | --- | --- | --- | --- |
| VASP | supercell | pbesol | 300 eV | 102 | one point |  | −440.91931 | 1.971 2.205 4.208 4.254 |
| VASP | supercell | pbesol | 300 eV | 102 | one point | +1 | −442.74056 | 1.898 2.130 4.175 4.225 |
| VASP | supercell | pbesol | 300 eV | 102 | one point | +1 | −442.80313 | 1.944 2.196 4.211 4.267 |
| VASP | supercell | pbesol | 300 eV | 102 | one point | +1 | −442.50814 | 1.839 2.122 4.027 4.200 |
| VASP | supercell | pbesol | 300 eV | 102 | one point | -1 | −434.71429 | 2.306 3.642 4.304 4.501 |
| VASP | supercell | pbesol | 300 eV | 102 | one point | -1 | −434.47358 | 2.356 4.131 4.306 4.606 |
| VASP | supercell | pbesol | 300 eV | 102 | one point | -1 | −434.71510 | 2.306 3.642 4.313 4.514 |
| VASP | supercell | pbesol | 300 eV | 102 | one point | -1 | −434.85800 | 2.314 3.516 4.337 4.545 |
| VASP | supercell | pbesol | 300 eV | 102 | one point | -1 | −434.86593 | 2.293 3.495 4.328 4.529 |
| VASP | supercell | pbesol | 300 eV | 102 | one point |  | −438.75333 | 2.246 3.790 4.254 4.474; 2.023 2.255 4.258 4.321 |
| VASP | supercell | pbesol | 300 eV | 102 | one point |  | −438.75080 | 2.243 3.796 4.261 4.493; 2.028 2.253 4.256 4.320 |
| VASP | supercell | pbesol | 300 eV | 102 | one point |  | −438.75217 | 2.250 3.803 4.268 4.492; 2.031 2.259 4.267 4.330 |
| VASP | supercell | r2scan+rvv10 | 330 eV | 102 | one point |  | −1379.63274 | 1.815 2.086 4.442 4.510 |
| VASP | supercell | r2scan+rvv10 | 330 eV | 102 | one point | +1 | −1393.75901 | 1.802 2.087 4.465 4.539 |
| VASP | supercell | r2scan+rvv10 | 330 eV | 102 | one point | -1 | −1385.45165 | 2.178 3.567 4.577 4.752 |
| VASP | supercell | r2scan+rvv10 | 330 eV | 102 | one point |  | −1389.65695 | 2.151 3.670 4.520 4.730; 1.896 2.158 4.527 4.660 |
| VASP | supercell distorted for a carrier | pbesol | 300 eV | 102 | one point | +1 | −442.24011 | 1.805 2.067 3.319 4.042 |
| VASP | supercell distorted for a carrier | pbesol | 300 eV | 102 | one point | +1 | −442.14708 | 1.830 2.110 3.342 3.954 |
| VASP | supercell distorted for a carrier | r2scan+rvv10 | 330 eV | 102 | one point | +1 | −1393.13598 | 1.660 1.956 3.466 4.279 |
| VASP | supercell distorted for a carrier | r2scan+rvv10 | 330 eV | 102 | one point | +1 | −1393.07021 | 1.690 2.003 3.545 4.202 |
| VASP | supercell | pbesol | 300 eV | 102 | one point | +1 | −442.80446 | 1.955 2.209 4.221 4.275 |
| VASP | supercell | pbesol | 300 eV | 102 | one point | +1 | −442.80459 | 1.953 2.210 4.218 4.271 |
| VASP | supercell | pbesol | 300 eV | 102 | one point |  | −440.91853 | 1.976 2.209 4.215 4.262 |
| VASP | supercell | hse06 | 330 eV | 102 | one point | +1 | −483.73138 | 1.520 1.819 4.568 4.639 |
| VASP | supercell | hse06 | 330 eV | 102 | one point |  | −481.87996 | 1.541 1.827 4.554 4.618 |
| VASP | supercell | hse06 | 330 eV | 102 | one point |  | −479.53506 | 1.881 3.534 4.618 4.839; 1.612 1.889 4.627 4.753 |
| VASP | supercell | hse06 | 330 eV | 102 | one point |  | −479.54403 | 1.874 3.530 4.621 4.843; 1.607 1.883 4.623 4.740 |
